# Phonons of AgAu in DFT: K2Tl2Ag2Sn9Au3Cl27

Calculated with VASP (r²SCAN+rVV10) and phonopy.

## The displacements

| Run | Atom | Displacement (Å) | Energy above the undisplaced cell (meV) | Restoring force over displacement (eV/Å²) | Electronic steps |
| --- | --- | --- | --- | --- | --- |
| 1 | Ag 1 | 0.0058 −0.0173 −0.0081 | 1.14 | 5.749 | 10 |
| 2 | Ag 1 | −0.0173 −0.0058 0.0081 | 1.12 | 5.675 | 9 |
| 3 | Ag 1 | −0.0111 −0.0056 −0.0157 | 1.17 | 5.967 | 9 |
| 4 | Au 27 | 0.0058 −0.0173 −0.0081 | 1.25 | 6.338 | 10 |
| 5 | Au 27 | −0.0173 −0.0058 0.0081 | 1.26 | 6.355 | 10 |
| 6 | Au 27 | −0.0111 −0.0056 −0.0157 | 1.24 | 6.282 | 10 |
| 7 | Ag 1 | −0.0058 0.0173 0.0081 | 1.15 | 5.746 | 9 |
| 8 | Ag 1 | 0.0173 0.0058 −0.0081 | 1.12 | 5.684 | 9 |
| 9 | Ag 1 | 0.0111 0.0056 0.0157 | 1.18 | 5.961 | 9 |
| 10 | Au 27 | −0.0058 0.0173 0.0081 | 1.25 | 6.341 | 10 |
| 11 | Au 27 | 0.0173 0.0058 −0.0081 | 1.26 | 6.366 | 10 |
| 12 | Au 27 | 0.0111 0.0056 0.0157 | 1.25 | 6.268 | 9 |

## The run that the report quotes

```
DAV:   4    -0.177729189974E+04    0.32252E-01   -0.19972E-01 25496   0.264E+00    0.418E-01
DAV:   5    -0.177729306047E+04   -0.11607E-02   -0.16068E-02 25856   0.824E-01    0.158E-01
DAV:   6    -0.177729343999E+04   -0.37951E-03   -0.15462E-03 29424   0.166E-01    0.735E-02
DAV:   7    -0.177729357595E+04   -0.13596E-03   -0.17955E-04 28544   0.636E-02    0.982E-03
DAV:   8    -0.177729358507E+04   -0.91221E-05   -0.10740E-05 17256   0.195E-02    0.637E-03
DAV:   9    -0.177729358351E+04    0.15607E-05   -0.21282E-06  9016   0.941E-03    0.244E-03
DAV:  10    -0.177729358329E+04    0.22326E-06   -0.10224E-06  8960   0.612E-03
   1 F= -.17772936E+04 E0= -.17772605E+04  d E =-.661991E-01
```

```
  FREE ENERGIE OF THE ION-ELECTRON SYSTEM (eV)
  ---------------------------------------------------
  free  energy   TOTEN  =     -1777.29358329 eV

  energy  without entropy=    -1777.22738417  energy(sigma->0) =    -1777.26048373
 POSITION                                       TOTAL-FORCE (eV/Angst)
 -----------------------------------------------------------------------------------
    -10.14229    -13.04009     -6.10764         0.013309      0.015295     -0.023594
    -10.14229     -4.34670     -2.03588        -0.003712     -0.002926      0.002517
     -7.24449     -4.34670     -2.03588         0.000426      0.000832     -0.000120
     -4.34670     -4.34670     -2.03588         0.001149     -0.000949     -0.000458
     -1.44890     -4.34670     -2.03588        -0.001416      0.000603     -0.000140
      1.44890     -4.34670     -2.03588         0.000229     -0.000355     -0.000189
    -10.14229    -10.14229     -6.10764         0.008973     -0.012766     -0.015158
     -7.24449    -10.14229     -6.10764         0.002368      0.007140      0.011458
     -4.34670    -10.14229     -6.10764         0.000346     -0.000765      0.000413
     -1.44890    -10.14229     -6.10764         0.000655      0.000476     -0.000525
     -1.44890     -1.44890     -2.03588        -0.000132      0.000434      0.000526
     -7.24449     -4.34670      2.03588        -0.000208     -0.001097      0.000871
    -10.14229     -7.24449     -6.10764         0.000326      0.001210     -0.001023
     -7.24449     -7.24449     -6.10764        -0.000132     -0.000345     -0.000239
     -4.34670     -7.24449     -6.10764        -0.000122     -0.000265      0.000823
     -1.44890     -7.24449     -6.10764         0.000449      0.001047     -0.000170
     -7.24449    -10.14229     -2.03588         0.000986     -0.001174     -0.000185
     -4.34670    -10.14229     -2.03588         0.001450      0.006088      0.010997
     -4.34670     -1.44890      2.03588         0.007542     -0.013490     -0.015792
     -7.24449     -4.34670     -6.10764         0.002104     -0.000272     -0.000430
     -4.34670     -4.34670     -6.10764        -0.000208      0.001608      0.000135
    -10.14229     -7.24449     -2.03588         0.000019     -0.000710      0.000136
     -7.24449     -7.24449     -2.03588         0.000572      0.000196     -0.000522
     -4.34670     -7.24449     -2.03588        -0.003270     -0.002005      0.002357
     -1.44890     -7.24449     -2.03588         0.014399      0.016220     -0.024693
     -4.34670    -10.14229    -10.17940         0.001162      0.001752     -0.001372
     -8.67605    -11.58541     -8.15165        -0.111151     -0.036882      0.050004
     -5.79559    -11.59119     -8.14352         0.035608     -0.000552      0.002026
     -5.79559     -2.89780     -4.07176        -0.002889     -0.000757      0.000211
     -2.89780     -2.89780     -4.07176        -0.000624      0.000990     -0.000765
     -8.69339     -5.79559      0.00000         0.000026     -0.000524     -0.000714
     -5.79559     -5.79559      0.00000         0.000245     -0.001847      0.000381
     -2.89780     -5.79559      0.00000        -0.002033      0.011425      0.001312
     -5.79559     -8.69339     -8.14352         0.003706      0.003107     -0.000296
     -2.89780     -8.69339     -8.14352         0.000574      0.000023     -0.000089
     -8.69339    -11.59119     -4.07176        -0.000661     -0.000770     -0.000793
     -5.79559    -11.59119     -4.07176        -0.000035      0.000097      0.000482
     -5.79559     -2.89780     -0.00000         0.000172     -0.000315     -0.000270
     -2.89780     -2.89780     -0.00000        -0.000318     -0.000232      0.000939
     -5.79559     -5.79559     -8.14352        -0.000614     -0.000052     -0.001014
    -11.59119     -8.69339     -4.07176        -0.000295      0.000016      0.001193
     -8.69339     -8.69339     -4.07176        -0.000520     -0.000504     -0.000168
     -5.79559     -8.69339     -4.07176        -0.000238      0.000484     -0.000231
     -2.89780     -8.69339     -4.07176        -0.000358     -0.000598     -0.002060
     -0.00000     -8.69339     -4.07176        -0.000002      0.000040     -0.000967
      0.00000     -0.00000      0.00000         0.003031      0.003509     -0.000037
    -11.59119     -5.79559     -4.07176        -0.001056      0.010678      0.001535
     -8.69339     -5.79559     -4.07176         0.000283     -0.001833      0.001101
     -5.79559     -5.79559     -4.07176         0.000311     -0.000585      0.000275
     -2.89780     -5.79559     -4.07176        -0.000258      0.000777     -0.000075
     -0.00000     -5.79559     -4.07176        -0.002755     -0.000779      0.000328
     -5.79559     -8.69339     -0.00000         0.032588     -0.000698      0.002069
 -----------------------------------------------------------------------------------
    total drift:                               -0.000090      0.000020      0.000282
```

## Frequencies at the wave vectors that the supercell holds, in THz

(−0.192, −0.154, 0.269): 1.27 1.76 2.42 3.27 3.54 4.48

(−0.154, 0.077, −0.385): 1.38 1.75 2.26 2.76 3.52 4.41

(0.038, 0.231, 0.346): 1.40 1.67 2.41 2.66 3.86 4.55

(0.115, −0.308, 0.038): 1.54 1.94 2.68 3.30 4.05 4.19

(0.346, 0.077, 0.115): 1.60 2.01 2.61 3.29 4.03 4.42

(0.308, −0.154, −0.231): 1.76 1.90 2.50 3.31 4.07 4.45

(0.500, −0.000, −0.500): 1.97 1.98 2.00 2.30 4.93 5.04

(−0.077, −0.462, 0.308): 1.98 2.14 2.28 2.59 4.67 4.87

(−0.231, −0.385, −0.077): 2.18 2.39 2.71 3.70 4.08 4.50

(0.269, −0.385, 0.423): 2.21 2.37 2.79 3.62 4.38 4.51

(0.385, 0.308, 0.462): 2.26 2.48 2.98 3.82 4.29 4.44

(−0.462, 0.231, −0.154): 2.30 2.51 2.62 3.47 4.27 4.66

(0.423, −0.462, −0.192): 2.57 2.89 2.91 3.52 4.66 4.70
